# Phonons of Au in DFT: K4TlSb6AuO18

Calculated with VASP (r²SCAN+rVV10) and phonopy.

## The displacements

| Run | Atom | Displacement (Å) | Energy above the undisplaced cell (meV) | Restoring force over displacement (eV/Å²) | Electronic steps |
| --- | --- | --- | --- | --- | --- |
| 1 | Au 1 | −0.0047 −0.0189 −0.0047 | 1.23 | 6.080 | 9 |
| 2 | Au 1 | 0.0047 0.0189 0.0047 | 1.23 | 6.103 | 9 |

## The run that the report quotes

```
DAV:   3    -0.133454559903E+04   -0.18280E-01   -0.39256E-01 22796   0.296E+00    0.123E+00
DAV:   4    -0.133452301640E+04    0.22583E-01   -0.93340E-02 22792   0.198E+00    0.185E-01
DAV:   5    -0.133452383312E+04   -0.81672E-03   -0.37565E-03 22934   0.471E-01    0.103E-01
DAV:   6    -0.133452396319E+04   -0.13007E-03   -0.23660E-04 24232   0.104E-01    0.297E-02
DAV:   7    -0.133452399073E+04   -0.27539E-04   -0.19019E-05 19968   0.285E-02    0.104E-02
DAV:   8    -0.133452399487E+04   -0.41366E-05   -0.12908E-06  8888   0.113E-02    0.751E-03
DAV:   9    -0.133452399512E+04   -0.25723E-06   -0.10597E-06  8120   0.749E-03
   1 F= -.13345240E+04 E0= -.13345023E+04  d E =-.434809E-01
```

```
  FREE ENERGIE OF THE ION-ELECTRON SYSTEM (eV)
  ---------------------------------------------------
  free  energy   TOTEN  =     -1334.52399512 eV

  energy  without entropy=    -1334.48051421  energy(sigma->0) =    -1334.50225467
 POSITION                                       TOTAL-FORCE (eV/Angst)
 -----------------------------------------------------------------------------------
     -6.14942      0.01886      0.00471        -0.027092     -0.115928     -0.027092
     -6.15414      2.05138      2.05138        -0.001949      0.023516      0.027302
     -2.05138    -10.25690      2.05138         0.000036     -0.000800     -0.001634
     -2.05138     -8.20552      4.10276        -0.000064      0.001438     -0.000064
     -2.05138      0.00000      0.00000         0.000388     -0.000865     -0.000008
     -4.10276      0.00000      2.05138         0.009497     -0.007897      0.009497
     -6.15414     -6.15414      2.05138        -0.000031     -0.001205      0.000853
     -6.15414     -4.10276      4.10276        -0.000959      0.011930     -0.017645
     -6.15414      4.10276      0.00000         0.000216      0.005241      0.000216
     -2.05138     -8.20552     -0.00000         0.024798      0.021928     -0.001488
     -4.10276     -8.20552      2.05138        -0.000702      0.000504     -0.000702
     -4.10276     -6.15414      4.10276        -0.000455     -0.006734     -0.000649
     -4.10276      2.05138      0.00000         0.027302      0.023516     -0.001949
     -6.15414     -4.10276     -0.00000         0.000086      0.005245      0.000086
     -6.15414     -2.05138      2.05138        -0.000681      0.011644     -0.016443
     -4.10276     -6.15414     -0.00000         0.000853     -0.001205     -0.000031
     -4.10276     -4.10276      2.05138        -0.000163      0.000977     -0.000163
     -4.10276     -2.05138      4.10276         0.000507     -0.000864     -0.001996
     -2.05138     -6.15414      2.05138        -0.000649     -0.006734     -0.000455
     -2.05138     -4.10276      4.10276        -0.000848      0.000618     -0.000848
     -4.10276    -10.25690      4.10276        -0.001634     -0.000800      0.000036
     -6.15414      0.00000      4.10276        -0.000008     -0.000865      0.000388
     -2.05138    -12.30827      4.10276         0.009123     -0.007299      0.009123
     -2.05138     -4.10276     -0.00000        -0.017645      0.011930     -0.000959
     -6.15414     -8.20552      4.10276        -0.001488      0.021928      0.024798
     -4.10276     -2.05138     -0.00000        -0.016443      0.011644     -0.000681
     -2.05138     -2.05138      2.05138        -0.001996     -0.000864      0.000507
 -----------------------------------------------------------------------------------
    total drift:                                0.000387      0.000217      0.000387
```

## Frequencies at the wave vectors that the supercell holds, in THz

(−0.333, −0.333, −0.333): 1.43 1.43 3.74

(0.111, 0.444, 0.111): 1.51 1.83 4.00

(0.111, −0.222, −0.222): 1.73 1.73 3.52

(0.000, 0.333, −0.333): 2.00 3.40 3.49

(0.444, −0.222, 0.444): 2.21 2.90 3.95

Further known sources of error: the electrons' incomplete convergence; the form of the fit or interpolation.
